# A search for hops corrected by DFT for S634: Li2Cr2AsBr5

Its self-consistent runs
| Program | Functional | Cutoff (eV) | Cell | Å³/atom | k-points | Energy (eV) | Pressure (GPa) | Largest force (eV/Å) |
| --- | --- | --- | --- | --- | --- | --- | --- | --- |
| VASP | r2scan+rvv10 (spin, charge -1) | 600 | Li15Cr16As8Br40 | 23.706 | 1 | −1047.46232 | 0.735 | 0.1426 |
| VASP | r2scan+rvv10 (spin, charge -1) | 600 | Li15Cr16As8Br40 | 23.706 | 1 | −1047.48834 | 0.586 | 0.0370 |
| VASP | r2scan+rvv10 (spin, charge -1) | 600 | Li15Cr16As8Br40 | 23.706 | 1 | −1047.40745 | 0.702 | 0.1810 |
| VASP | r2scan+rvv10 (spin, charge -1) | 600 | Li15Cr16As8Br40 | 23.706 | 1 | −1047.43062 | 0.556 | 0.0574 |
| VASP | r2scan+rvv10 (spin, charge -1) | 600 | Li15Cr16As8Br40 | 23.706 | 1 | −1047.37063 | 0.738 | 0.1770 |
| VASP | r2scan+rvv10 (spin, charge -1) | 600 | Li15Cr16As8Br40 | 23.706 | 1 | −1047.38791 | 0.595 | 0.0261 |
| VASP | r2scan+rvv10 (spin, charge -1) | 600 | Li15Cr16As8Br40 | 23.706 | 1 | −1047.29892 | 0.695 | 0.1894 |
| VASP | r2scan+rvv10 (spin, charge -1) | 600 | Li15Cr16As8Br40 | 23.706 | 1 | −1047.31805 | 0.558 | 0.0491 |
| VASP | r2scan+rvv10 (spin, charge -1) | 600 | Li15Cr16As8Br40 | 23.706 | 1 | −1047.14718 | 0.748 | 0.1542 |
| VASP | r2scan+rvv10 (spin, charge -1) | 600 | Li15Cr16As8Br40 | 23.706 | 1 | −1047.17129 | 0.612 | 0.0573 |
| VASP | r2scan+rvv10 (spin, charge -1) | 600 | Li15Cr16As8Br40 | 23.706 | 1 | −1047.20975 | 0.687 | 0.1922 |
| VASP | r2scan+rvv10 (spin, charge -1) | 600 | Li15Cr16As8Br40 | 23.706 | 1 | −1047.23344 | 0.538 | 0.0457 |
| VASP | r2scan+rvv10 (spin, charge -1) | 600 | Li15Cr16As8Br40 | 23.706 | 1 | −1047.09151 | 0.820 | 0.1794 |
| VASP | r2scan+rvv10 (spin, charge -1) | 600 | Li15Cr16As8Br40 | 23.706 | 1 | −1047.10946 | 0.684 | 0.0477 |
| VASP | r2scan+rvv10 (spin, charge -1) | 600 | Li15Cr16As8Br40 | 23.706 | 1 | −1047.09385 | 0.849 | 0.1378 |
| VASP | r2scan+rvv10 (spin, charge -1) | 600 | Li15Cr16As8Br40 | 23.706 | 1 | −1047.11448 | 0.723 | 0.0294 |
| VASP | r2scan+rvv10 (spin, charge -1) | 600 | Li15Cr16As8Br40 | 23.706 | 1 | −1047.27493 | 0.624 | 0.1487 |
| VASP | r2scan+rvv10 (spin, charge -1) | 600 | Li15Cr16As8Br40 | 23.706 | 1 | −1047.29370 | 0.476 | 0.0267 |
